# Carrier masses: MgHg2B12O21, polymorph S8

The nominal charges in MgHg2B12O21 are Mg +2, Hg +2, B +3 and O -2.

Band edges (VASP, r²SCAN without spin–orbit coupling; interpolated by BoltzTraP2)
| State | Share that it stands for at 300 K | k-points | Valence top (eV) | Conduction bottom (eV) | Gap (eV) | Fit's miss at held-out points (meV) |
| --- | --- | --- | --- | --- | --- | --- |
| S8 | 1.00 | 180 | 1.315 | 4.164 | 2.849 | 0.1 |

Effective masses at 300 K and a net doping of 10¹⁷ per cm³, in mₑ (BoltzTraP2; the conductivity mass is the harmonic mean of three perpendicular axes; k and [u v w], a lattice direction within 8°, refer to the cell that was run, which may be oblique and unlike the conventional one, and directions in round brackets are Cartesian in its frame; ± is the largest change with a tenth of the k-points left out)
| State | Carriers | Edge's character in the run that relaxed the cell | Edge at k | Valleys there, with spin | Band's width (eV) | Conductivity mass | Lightest | Heaviest | Density-of-states mass |
| --- | --- | --- | --- | --- | --- | --- | --- | --- | --- |
| S8 | holes | O p 80%, Hg d 15% | (0.125, 0, −0.333), in a valley that is flat to 4 meV as far as (0, 0, 0.5) | 2 | 0.09 | 16.6 ± 0.1 | 9.2 along [0 2 1] | over 30 along (0.90, −0.02, −0.44) | 13 |
| S8 | electrons | Hg s 48%, O p 26%, O s 16% | (0, 0, 0) | 2 | 0.92 | 1.03 ± 0.01 | 0.77 along (0.91, 0.37, 0.19) | 1.7 along [−1 −1 2] | 1.0 |

The undoped crystal, with the gap for atoms at rest widened by 2.94 eV, as the dielectric-dependent hybrid of r²SCAN widens it
| State | T (K) | Gap (eV) | N_c (per cm³) | N_v (per cm³) | Carriers of each kind (per cm³) |
| --- | --- | --- | --- | --- | --- |
| S8 | 300 | 5.78 | 2.6×10¹⁹ | 1.2×10²¹ | 4.6×10⁻²⁹ |
| S8 | 600 | 5.78 | 8.2×10¹⁹ | 2.3×10²¹ | 2.2×10⁻⁴ |
| S8 | 900 | 5.78 | 1.7×10²⁰ | 3.0×10²¹ | 45000 |

The doped crystal at 300 K with one time between collisions (none for a conductivity mass over 3, and no Hall factor across an axis with such a mass)
| State | Carriers | Hall factor at 10¹⁷, for a field along the lightest, middle and heaviest axes |
| --- | --- | --- |
| S8 | electrons | 1.01, 1.01, 1.00 |

No mobility from the Boltzmann equation
For holes: The holes' conductivity mass is over 3 electron masses, so they would go only about an atomic spacing between collisions, and band transport doesn't describe them.
For electrons: It would need the static permittivity and the elastic constants of this cell from DFT.

Wall time and hardware
VASP, r²SCAN, the density and the bands at 180 k-points, with their fit; 36 atoms; 1800 s on 16 CPUs (AMD EPYC)
BoltzTraP2, four fits of the bands with their transport sums; 36 atoms; 17 s on 4 CPUs (AMD EPYC)
BoltzTraP2, one fit with the sums for the Hall factor; 36 atoms; 15 s on 16 CPUs (Intel Xeon)
